# A search for the voltage window for S81: NaB4SbF16

Its self-consistent runs, the preliminary ones and those for corrections included. Energies and band edges depend on the cutoff and k-points, and different programs and functionals share no zero
| Program | Functional | Cutoff (eV) | Cell | Å³/atom | k-points | Energy (eV) | Pressure (GPa) | Largest force (eV/Å) |
| --- | --- | --- | --- | --- | --- | --- | --- | --- |
| VASP | r2scan+rvv10 (spin) | 500 | B8F24 | 14.537 | 7 | −221.83633 |  | 0.0728 |
| VASP | r2scan+rvv10 | 600 | B8F24 | 12.457 | 6 | −222.03470 | −0.070 | 0.0394 |
| VASP | r2scan+rvv10 | 600 | B8F24 | 12.511 | 6 | −222.03793 | −0.019 | 0.0067 |
| VASP | r2scan+rvv10 | 600 | B8F24 | 12.511 | 24 | −222.03755 | −0.079 | 0.0065 |
| VASP | r2scan+rvv10 (spin) | 500 | Sb2F6 | 16.070 | 14 | −87.51770 |  | 0.1624 |
| VASP | r2scan+rvv10 | 600 | Sb2F6 | 15.511 | 12 | −87.50099 | 0.106 | 0.0139 |
| VASP | r2scan+rvv10 | 600 | Sb2F6 | 15.511 | 40 | −87.50166 | 0.017 | 0.0180 |
| VASP | r2scan+rvv10 (spin) | 500 | Na2B2F8 | 11.601 | 12 | −81.97825 |  | 0.0937 |
| VASP | r2scan+rvv10 | 600 | Na2B2F8 | 11.127 | 12 | −81.98773 | 0.112 | 0.0082 |
| VASP | r2scan+rvv10 | 600 | Na2B2F8 | 11.127 | 36 | −81.98733 | 0.221 | 0.0091 |
| VASP | r2scan+rvv10 (spin) | 500 | B8F24 | 14.555 | 10 | −221.77571 |  | 0.0867 |
| VASP | r2scan+rvv10 | 600 | B8F24 | 12.459 | 7 | −222.02312 | 0.065 | 0.0404 |
| VASP | r2scan+rvv10 | 600 | B8F24 | 12.551 | 7 | −222.02637 | −0.015 | 0.0100 |
| VASP | r2scan+rvv10 | 600 | B8F24 | 12.551 | 29 | −222.02600 | −0.072 | 0.0094 |
| VASP | r2scan+rvv10 (spin) | 500 | Sb16F64 | 15.546 | 4 | −784.14554 |  | 0.1474 |
| VASP | r2scan+rvv10 | 600 | Sb16F64 | 15.121 | 3 | −783.97194 | 0.056 | 0.0381 |
| VASP | r2scan+rvv10 | 600 | Sb16F64 | 15.121 | 9 | −783.97258 | 0.959 | 0.0233 |
